# Searches of neighbouring compositions: Zr2Si3Se9O

DFT here is VASP in r²SCAN+rVV10. “The potential” is a learned interatomic potential.

Zr3Si5Se15O, as DFT relaxed it:
Pm; a 12.482, b 3.566, c 26.983, α 90.0, β 94.4, γ 90.0
Zr 1b 0.082 0.500 0.363
Zr 1a 0.771 0.000 0.993
Zr 1b 0.524 0.500 0.409
Zr 1b 0.583 0.500 0.863
Zr 1a 0.270 0.000 0.493
Zr 1b 0.025 0.500 0.909
Si 1a 0.300 0.000 0.055
Si 1b 0.733 0.500 0.102
Si 1a 0.327 0.000 0.151
Si 1a 0.623 0.000 0.315
Si 1a 0.030 0.000 0.256
Si 1a 0.800 0.000 0.554
Si 1b 0.233 0.500 0.602
Si 1a 0.828 0.000 0.651
Si 1a 0.124 0.000 0.815
Si 1a 0.530 0.000 0.756
Se 1b 0.811 0.500 0.501
Se 1b 0.294 0.500 0.417
Se 1a 0.500 0.000 0.479
Se 1a 0.064 0.000 0.433
Se 1a 0.164 0.000 0.106
Se 1b 0.622 0.500 0.032
Se 1b 0.884 0.500 0.060
Se 1b 0.002 0.500 0.202
Se 1a 0.713 0.000 0.154
Se 1b 0.672 0.500 0.267
Se 1b 0.366 0.500 0.203
Se 1a 0.926 0.000 0.322
Se 1a 0.450 0.000 0.333
Se 1a 0.694 0.000 0.395
Se 1a 0.190 0.000 0.302
Se 1b 0.312 0.500 0.002
Se 1b 0.794 0.500 0.917
Se 1a 0.001 0.000 0.979
Se 1a 0.565 0.000 0.933
Se 1a 0.665 0.000 0.606
Se 1b 0.122 0.500 0.532
Se 1b 0.383 0.500 0.560
Se 1b 0.503 0.500 0.702
Se 1a 0.213 0.000 0.654
Se 1b 0.173 0.500 0.768
Se 1b 0.866 0.500 0.702
Se 1a 0.426 0.000 0.822
Se 1a 0.950 0.000 0.833
Se 1a 0.195 0.000 0.895
Se 1a 0.690 0.000 0.802
O 1a 0.397 0.000 0.101
O 1a 0.897 0.000 0.600
Zr has 7 or 8 Se at 2.63–2.92 Å; Si has 4 Se/O at 1.66–2.31 Å.

The relaxation of Zr3Si5Se15O on the coarser k-mesh, printed by the script:
step   energy/eV  volume/Å³  force/(eV/Å)  pressure/GPa  cycles
   1  -716.74618   1169.288        0.2791         1.628      28
   2  -716.78182   1192.804        0.2711         1.127      12
   3  -716.90668   1194.474        0.0715         0.226      11
   4  -716.91041   1192.593        0.0407         0.026      12
   5  -716.91404   1192.221        0.0063         0.068      12
   6  -717.42547   1192.221        0.1223        -0.048      10
   7  -717.41103   1214.632        0.1297        -0.376      12
   8  -717.44664   1197.456        0.0284         0.005      11
   9  -717.44937   1197.607        0.0096         0.025      12

VASP's OSZICAR for Zr3Si5Se15O, on the final 7×2×1 k-mesh:
       N       E                     dE             d eps       ncg     rms          rms(c)
DAV:   1    -0.717955061863E+03   -0.71796E+03   -0.13091E+01  4008   0.101E+01    0.582E+00
DAV:   2    -0.717441472466E+03    0.51359E+00   -0.96810E-01  4392   0.377E+00    0.358E+00
DAV:   3    -0.717448695523E+03   -0.72231E-02   -0.47362E-01  4464   0.170E+00    0.152E+00
DAV:   4    -0.717450568278E+03   -0.18728E-02   -0.48638E-02  5088   0.825E-01    0.291E-01
DAV:   5    -0.717449662298E+03    0.90598E-03   -0.12687E-02  4896   0.311E-01    0.133E-01
DAV:   6    -0.717449482738E+03    0.17956E-03   -0.18258E-03  4768   0.140E-01    0.684E-02
DAV:   7    -0.717449452516E+03    0.30222E-04   -0.68260E-04  4936   0.832E-02    0.309E-02
DAV:   8    -0.717449442443E+03    0.10073E-04   -0.98889E-05  3888   0.436E-02
   1 F= -.71744944E+03 E0= -.71744944E+03  d E =-.361235E-12

Zr3Si4Se13O, as DFT relaxed it:
Cm; a 18.231, b 3.605, c 16.562, α 90.0, β 94.0, γ 90.0
Zr 2a 0.169 0.000 0.436
Zr 2a 0.329 0.500 0.566
Zr 2a 0.489 0.000 0.697
Si 2a 0.301 0.500 0.998
Si 2a 0.347 0.500 0.149
Si 2a 0.096 0.500 0.272
Si 2a 0.059 0.000 0.862
Se 2a 0.440 0.500 0.812
Se 2a 0.061 0.000 0.190
Se 2a 0.090 0.500 0.945
Se 2a 0.216 0.500 0.319
Se 2a 0.227 0.500 0.103
Se 2a 0.324 0.000 0.449
Se 2a 0.386 0.000 0.227
Se 2a 0.478 0.500 0.577
Se 2a 0.052 0.500 0.397
Se 2a 0.106 0.000 0.738
Se 2a 0.180 0.500 0.557
Se 2a 0.290 0.000 0.911
Se 2a 0.333 0.000 0.683
O 2a 0.378 0.500 0.057
Zr has 6 or 7 Se at 2.65–2.84 Å; Si has 4 Se/O at 1.67–2.31 Å.

The relaxation of Zr3Si4Se13O on the coarser k-mesh, printed by the script:
step   energy/eV  volume/Å³  force/(eV/Å)  pressure/GPa  cycles
   1  -319.85491     526.83        0.2851          1.49      10
   2  -319.88195     537.42        0.2734         1.087      12
   3  -319.93063    544.301        0.0584        -0.009      11
   4   -319.9336     542.88        0.0111         0.007      13

VASP's OSZICAR for Zr3Si4Se13O, on the final 7×3×2 k-mesh:
       N       E                     dE             d eps       ncg     rms          rms(c)
DAV:   1    -0.320295832096E+03   -0.32030E+03   -0.59079E+00  5056   0.109E+01    0.349E+00
DAV:   2    -0.320171894846E+03    0.12394E+00   -0.32919E-01  5824   0.307E+00    0.233E+00
DAV:   3    -0.320165063145E+03    0.68317E-02   -0.19256E-01  6088   0.199E+00    0.884E-01
DAV:   4    -0.320166305743E+03   -0.12426E-02   -0.30702E-02  5832   0.788E-01    0.276E-01
DAV:   5    -0.320165657281E+03    0.64846E-03   -0.85828E-03  6272   0.519E-01    0.101E-01
DAV:   6    -0.320165643492E+03    0.13788E-04   -0.16367E-03  6032   0.195E-01    0.555E-02
DAV:   7    -0.320165633830E+03    0.96623E-05   -0.82397E-04  6744   0.145E-01    0.347E-02
DAV:   8    -0.320165612281E+03    0.21549E-04   -0.11940E-04  5904   0.663E-02    0.171E-02
DAV:   9    -0.320165609582E+03    0.26990E-05   -0.73150E-05  5520   0.345E-02    0.631E-03
DAV:  10    -0.320165611150E+03   -0.15676E-05   -0.65255E-06  3592   0.174E-02
   1 F= -.32016561E+03 E0= -.32016561E+03  d E =-.110236E-10

The lowest states of the two searches for Zr4Si5Se16O2, in the potential:
group  atoms  Å³/atom  meV/atom
P1        54    25.09       0.0
P1        54    24.92       0.8
P1        54    24.84       1.4
P1        27    24.96       1.4
P1        54    25.17       2.3
P1        54    24.56       2.4
P1        27    23.57      12.0
P1        27    25.86      14.0
P1        54    24.79      16.2
P1        27    24.78      16.9
P1        27    24.87      17.3
P1        27    25.65      18.1

The lowest of them:
P1; a 10.398, b 10.808, c 13.231, α 75.8, β 85.0, γ 70.1
Zr 0.921 0.378 0.041
Zr 0.642 0.987 0.997
Zr 0.615 0.332 0.975
Zr 0.610 0.671 0.978
Zr 0.959 0.744 0.506
Zr 0.639 0.987 0.470
Zr 0.612 0.333 0.515
Zr 0.647 0.648 0.489
Si 0.019 0.010 0.535
Si 0.972 0.708 0.000
Si 0.299 0.935 0.985
Si 0.308 0.266 0.971
Si 0.282 0.608 0.982
Si 0.987 0.040 0.004
Si 0.978 0.358 0.491
Si 0.320 0.932 0.492
Si 0.335 0.263 0.470
Si 0.308 0.610 0.488
Se 0.776 0.485 0.873
Se 0.002 0.130 0.138
Se 0.801 0.796 0.881
Se 0.984 0.528 0.134
Se 0.885 0.017 0.406
Se 0.927 0.861 0.102
Se 0.487 0.233 0.859
Se 0.675 0.099 0.625
Se 0.448 0.588 0.863
Se 0.667 0.437 0.125
Se 0.474 0.911 0.364
Se 0.633 0.769 0.132
Se 0.110 0.360 0.887
Se 0.381 0.055 0.588
Se 0.349 0.387 0.083
Se 0.342 0.718 0.091
Se 0.793 0.431 0.386
Se 0.997 0.174 0.621
Se 0.789 0.789 0.356
Se 0.934 0.508 0.593
Se 0.817 0.141 0.884
Se 0.027 0.827 0.660
Se 0.512 0.250 0.359
Se 0.639 0.125 0.132
Se 0.473 0.586 0.369
Se 0.641 0.445 0.650
Se 0.462 0.922 0.862
Se 0.693 0.779 0.623
Se 0.149 0.344 0.369
Se 0.362 0.053 0.086
Se 0.339 0.390 0.590
Se 0.382 0.716 0.596
O 0.123 0.680 0.944
O 0.160 0.994 0.464
O 0.151 0.680 0.455
O 0.139 0.994 0.949
Zr has 5 to 8 Se/O at 1.99–3.12 Å; Si has 4 Se/O at 1.60–2.36 Å.

The lowest states of the two searches for Zr3Si5Se14O2, in the potential:
group  atoms  Å³/atom  meV/atom
Cm        48    24.79       0.0
P1        48    25.43       2.4
P1        48    24.63       4.9
Cm        48    25.74       5.3
Cm        48    24.85       5.3
P1        48    25.41       5.5
P1        48    24.84      16.0
P1        48    25.41      18.0
P1        48    25.18      18.6
P1        48    25.42      18.6
P1        48    25.17      18.7
P1        48    25.12      19.9

The lowest of them:
Cm; a 73.665, b 3.581, c 9.063, α 90.0, β 95.5, γ 90.0
Zr 2a 0.749 0.500 0.297
Zr 2a 0.779 0.000 0.580
Zr 2a 0.714 0.000 0.003
Zr 2a 0.558 0.000 0.624
Zr 2a 0.964 0.500 0.654
Zr 2a 0.808 0.500 0.865
Si 2a 0.683 0.500 0.721
Si 2a 0.615 0.500 0.226
Si 2a 0.644 0.500 0.492
Si 2a 0.591 0.500 0.884
Si 2a 0.991 0.000 0.026
Si 2a 0.525 0.500 0.334
Si 2a 0.921 0.000 0.624
Si 2a 0.876 0.000 0.227
Si 2a 0.881 0.000 0.570
Si 2a 0.835 0.000 0.135
Se 2a 0.744 0.500 0.014
Se 2a 0.724 0.000 0.337
Se 2a 0.540 0.500 0.747
Se 2a 0.755 0.500 0.613
Se 2a 0.695 0.500 0.129
Se 2a 0.674 0.500 0.474
Se 2a 0.714 0.500 0.758
Se 2a 0.620 0.500 0.984
Se 2a 0.598 0.000 0.289
Se 2a 0.675 0.000 0.867
Se 2a 0.634 0.000 0.620
Se 2a 0.572 0.000 0.938
Se 2a 0.556 0.500 0.382
Se 2a 0.589 0.500 0.637
Se 2a 0.777 0.000 0.295
Se 2a 0.990 0.000 0.773
Se 2a 0.976 0.500 0.114
Se 2a 0.783 0.000 0.898
Se 2a 0.513 0.000 0.448
Se 2a 0.943 0.000 0.814
Se 2a 0.967 0.000 0.452
Se 2a 0.885 0.500 0.098
Se 2a 0.927 0.500 0.474
Se 2a 0.863 0.500 0.625
Se 2a 0.817 0.500 0.195
Se 2a 0.808 0.500 0.587
Se 2a 0.837 0.000 0.893
Se 2a 0.522 0.500 0.083
O 2a 0.635 0.500 0.319
O 2a 0.900 0.000 0.665
O 2a 0.885 0.000 0.397
O 2a 0.854 0.000 0.236
Zr has 6 to 8 Se at 2.52–3.04 Å; Si has 4 Se/O at 1.61–2.33 Å.

The lowest states of the two searches for Zr3Si4Se13O, in the potential:
group  atoms  Å³/atom  meV/atom
Cm        21    25.09       0.0
Cm        21    25.06       0.0
Cm        21    25.07       0.1
P1        21    25.21       0.5
P1        42    25.30       8.0
Cm        21    24.85      10.7
P1        63    24.70      25.0
P1        21    24.78      26.9
P1        21    24.85      29.3
P1        63    24.86      30.5
P1        63    24.99      30.8
P1        63    26.00      31.5

The lowest of them:
Cm; a 18.069, b 3.551, c 16.461, α 90.0, β 93.8, γ 90.0
Zr 2a 0.331 0.500 0.564
Zr 2a 0.171 0.000 0.434
Zr 2a 0.011 0.500 0.304
Si 2a 0.199 0.000 0.002
Si 2a 0.153 0.000 0.850
Si 2a 0.405 0.000 0.729
Si 2a 0.440 0.500 0.138
Se 2a 0.060 0.000 0.188
Se 2a 0.439 0.500 0.811
Se 2a 0.409 0.000 0.055
Se 2a 0.284 0.000 0.681
Se 2a 0.273 0.000 0.897
Se 2a 0.176 0.500 0.553
Se 2a 0.115 0.500 0.770
Se 2a 0.022 0.000 0.425
Se 2a 0.449 0.000 0.603
Se 2a 0.393 0.500 0.263
Se 2a 0.320 0.000 0.442
Se 2a 0.210 0.500 0.090
Se 2a 0.167 0.500 0.315
O 2a 0.122 0.000 0.942
Zr has 6 or 7 Se at 2.64–2.82 Å; Si has 4 Se/O at 1.66–2.29 Å.

The lowest states of the two searches for Zr2Si4Se11O, in the potential:
group  atoms  Å³/atom  meV/atom
Cm        18    24.46       0.0
Cm        18    23.70       7.2
Pm        18    23.89       7.6
Pm        18    24.18       7.9
Cm        18    23.76       7.9
Cm        36    24.86       8.7
Cm        18    24.80       9.6
Pm        18    23.92      10.3
Cm        18    25.32      11.2
P1        18    24.99      12.5
P1        36    24.57      12.7
Cm        18    23.59      13.8

The lowest of them:
P1; a 3.550, b 7.232, c 17.790, α 86.3, β 84.3, γ 75.8
Zr 0.952 0.341 0.720
Zr 0.857 0.854 0.392
Si 0.491 0.923 0.058
Si 0.504 0.086 0.871
Si 0.428 0.570 0.535
Si 0.557 0.648 0.198
Se 0.147 0.447 0.220
Se 0.881 0.115 0.086
Se 0.607 0.810 0.940
Se 0.892 0.295 0.886
Se 0.594 0.030 0.748
Se 0.310 0.587 0.758
Se 0.538 0.288 0.600
Se 0.815 0.772 0.560
Se 0.503 0.545 0.409
Se 0.217 0.090 0.438
Se 0.391 0.907 0.272
O 0.563 0.726 0.110
Zr has 7 Se at 2.58–3.01 Å; Si has 4 Se/O at 1.63–2.32 Å.

The lowest states of the two searches for Zr3Si6Se16O2, in the potential:
group  atoms  Å³/atom  meV/atom
P1        27    24.38       0.0
P1        54    24.55       8.2
P1        54    24.20      15.6
P1        27    24.21      15.7
P1        27    24.56      16.1
P1        27    24.17      16.8
P1        54    24.59      35.4
P1        54    24.60      37.2
P1        54    24.64      38.0
P-1       54    24.86      38.6
P1        54    24.66      38.8
P1        54    24.72      39.5

The lowest of them:
P1; a 8.275, b 8.298, c 10.352, α 102.1, β 103.3, γ 99.9
Zr 0.327 0.253 0.675
Zr 0.671 0.589 0.695
Zr 0.008 0.924 0.703
Si 0.049 0.968 0.341
Si 0.385 0.305 0.332
Si 0.726 0.639 0.354
Si 0.290 0.184 0.020
Si 0.626 0.497 0.002
Si 0.961 0.852 0.028
Se 0.024 0.678 0.864
Se 0.012 0.226 0.678
Se 0.355 0.014 0.852
Se 0.352 0.567 0.675
Se 0.675 0.328 0.825
Se 0.687 0.897 0.682
Se 0.222 0.909 0.517
Se 0.770 0.916 0.345
Se 0.562 0.252 0.507
Se 0.121 0.258 0.377
Se 0.900 0.593 0.538
Se 0.442 0.589 0.343
Se 0.997 0.112 0.976
Se 0.795 0.457 0.190
Se 0.334 0.441 0.965
Se 0.666 0.768 0.972
O 0.380 0.194 0.180
O 0.060 0.871 0.188
Zr has 7 Se at 2.56–3.06 Å; Si has 4 Se/O at 1.63–2.32 Å.

The lowest states of the two searches for Zr3Si5Se15O, in the potential:
group  atoms  Å³/atom  meV/atom
Pm        48    24.36       0.0
Pm        48    24.73       3.7
Pm        48    24.67      11.7
P1        48    24.92      15.2
P1        48    24.97      18.9
Pm        24    24.43      19.7
P1        48    25.24      20.0
P1        48    25.27      20.6
P1        48    24.96      22.6
Pm        48    25.26      23.6
P1        24    25.00      24.0
P1        24    25.15      24.2

The lowest of them:
P1; a 3.536, b 12.369, c 26.810, α 94.4, β 90.0, γ 90.0
Zr 0.483 0.917 0.637
Zr 0.983 0.229 0.007
Zr 0.483 0.477 0.592
Zr 0.484 0.415 0.137
Zr 0.983 0.730 0.507
Zr 0.483 0.975 0.092
Si 0.982 0.700 0.945
Si 0.483 0.266 0.898
Si 0.981 0.673 0.849
Si 0.983 0.376 0.686
Si 0.983 0.973 0.744
Si 0.983 0.200 0.446
Si 0.483 0.767 0.398
Si 0.982 0.172 0.349
Si 0.983 0.875 0.186
Si 0.984 0.471 0.244
Se 0.483 0.189 0.499
Se 0.483 0.706 0.583
Se 0.983 0.501 0.521
Se 0.983 0.934 0.566
Se 0.981 0.837 0.894
Se 0.483 0.378 0.968
Se 0.483 0.115 0.940
Se 0.483 0.001 0.798
Se 0.983 0.286 0.845
Se 0.483 0.328 0.733
Se 0.481 0.636 0.796
Se 0.983 0.075 0.677
Se 0.983 0.552 0.667
Se 0.983 0.305 0.605
Se 0.982 0.811 0.698
Se 0.482 0.688 0.999
Se 0.483 0.205 0.083
Se 0.983 0.000 0.021
Se 0.984 0.433 0.066
Se 0.982 0.336 0.394
Se 0.483 0.878 0.468
Se 0.483 0.615 0.440
Se 0.484 0.499 0.298
Se 0.983 0.786 0.345
Se 0.483 0.826 0.233
Se 0.482 0.134 0.297
Se 0.984 0.574 0.177
Se 0.983 0.050 0.167
Se 0.982 0.804 0.105
Se 0.984 0.309 0.198
O 0.981 0.603 0.899
O 0.983 0.103 0.400
Zr has 7 or 8 Se at 2.62–2.88 Å; Si has 4 Se/O at 1.66–2.29 Å.
